# More states and competing phases in DFT: NaLi6Cr8CuO28

DFT here is VASP in r²SCAN+rVV10.

Cr2Cu2O7, as DFT relaxed it:
P-1; a 5.316, b 6.516, c 7.731, α 86.9, β 84.4, γ 71.7
Cr 2i 0.242 0.823 0.980
Cr 2i 0.276 0.301 0.345
Cu 2i 0.159 0.820 0.378
Cu 2i 0.774 0.665 0.168
O 2i 0.399 0.788 0.172
O 2i 0.167 0.615 0.909
O 2i 0.422 0.224 0.150
O 2i 0.928 0.443 0.673
O 2i 0.102 0.133 0.417
O 2i 0.497 0.291 0.475
O 2i 0.106 0.081 0.877
Cr has 4 or 5 O at 1.60–1.99 Å, not counting any longer bonds; Cu has 4 or 5 O at 1.87–2.15 Å.

The relaxation of Cr2Cu2O7 on the coarser k-mesh, printed by the script:
step   energy/eV  volume/Å³  force/(eV/Å)  pressure/GPa  cycles
   1  -222.31117    261.875        0.4322        -2.204      28
   2  -222.35166    256.647        0.4584        -1.316      17
   3  -222.39343     252.56        0.3009          0.68      16
   4  -222.43736    252.656         0.365         0.788      15
   5  -222.47072    253.669        0.2414         0.045      16
   6  -222.48724    251.181        0.4546        -0.339      15
   7  -222.54523    252.398        0.1962        -0.292      16
   8  -222.57394    251.466        0.3286        -0.109      14
   9  -222.59542    252.201        0.1498          -0.2      15
  10  -222.60395    253.287        0.0617        -0.184      16
  11  -222.60534    252.891        0.0317         0.114      15

VASP's OSZICAR for Cr2Cu2O7, on the final 5×4×3 k-mesh:
       N       E                     dE             d eps       ncg     rms          rms(c)
DAV:   1     0.459047623863E+04    0.45905E+04   -0.89993E+04 16004   0.229E+03
DAV:   2     0.740948024707E+03   -0.38495E+04   -0.37052E+04 20217   0.113E+03
DAV:   3    -0.165574053312E+03   -0.90652E+03   -0.84252E+03 28086   0.595E+02
DAV:   4    -0.326757886060E+03   -0.16118E+03   -0.14992E+03 29456   0.309E+02
DAV:   5    -0.349855271027E+03   -0.23097E+02   -0.22207E+02 29512   0.112E+02
DAV:   6    -0.353511483588E+03   -0.36562E+01   -0.35406E+01 29448   0.509E+01    0.771E+01
DAV:   7    -0.231505835092E+03    0.12201E+03   -0.19867E+02 27280   0.170E+02    0.611E+01
DAV:   8    -0.232921761526E+03   -0.14159E+01   -0.90066E+01 27976   0.158E+02    0.700E+01
DAV:   9    -0.228177842711E+03    0.47439E+01   -0.27095E+01 28944   0.537E+01    0.568E+01
DAV:  10    -0.222541368351E+03    0.56365E+01   -0.14991E+01 23856   0.885E+01    0.261E+01
DAV:  11    -0.222061653684E+03    0.47971E+00   -0.14832E+01 28256   0.517E+01    0.192E+01
DAV:  12    -0.222070368572E+03   -0.87149E-02   -0.34184E+00 26184   0.273E+01    0.136E+01
DAV:  13    -0.222563804794E+03   -0.49344E+00   -0.32098E+00 29304   0.251E+01    0.790E+00
DAV:  14    -0.222507253014E+03    0.56552E-01   -0.10785E+00 28320   0.135E+01    0.281E+00
DAV:  15    -0.222577791719E+03   -0.70539E-01   -0.37623E-01 28984   0.602E+00    0.193E+00
DAV:  16    -0.222596460145E+03   -0.18668E-01   -0.42922E-02 29144   0.256E+00    0.136E+00
DAV:  17    -0.222607457123E+03   -0.10997E-01   -0.21565E-02 27768   0.254E+00    0.995E-01
DAV:  18    -0.222605605267E+03    0.18519E-02   -0.20470E-02 29488   0.230E+00    0.428E-01
DAV:  19    -0.222606498871E+03   -0.89360E-03   -0.85555E-03 29000   0.118E+00    0.425E-01
DAV:  20    -0.222607432204E+03   -0.93333E-03   -0.19618E-03 28968   0.675E-01    0.343E-01
DAV:  21    -0.222607719751E+03   -0.28755E-03   -0.82261E-04 29408   0.450E-01    0.284E-01
DAV:  22    -0.222607583228E+03    0.13652E-03   -0.71800E-04 29504   0.408E-01    0.162E-01
DAV:  23    -0.222607481962E+03    0.10127E-03   -0.84138E-04 27032   0.366E-01    0.696E-02
DAV:  24    -0.222607515638E+03   -0.33676E-04   -0.21580E-04 22200   0.198E-01    0.445E-02
DAV:  25    -0.222607519831E+03   -0.41926E-05   -0.36893E-05 10848   0.781E-02
   1 F= -.22260752E+03 E0= -.22260749E+03  d E =-.652422E-04  mag=     0.0010

LiCr2CuO7, as DFT relaxed it:
P-1; a 5.004, b 5.190, c 10.298, α 101.8, β 99.9, γ 102.4
Li 2i 0.513 0.841 0.102
Cr 2i 0.068 0.368 0.661
Cr 2i 0.845 0.803 0.880
Cu 2i 0.403 0.215 0.412
O 2i 0.325 0.432 0.576
O 2i 0.612 0.912 0.772
O 2i 0.788 0.133 0.561
O 2i 0.289 0.475 0.089
O 2i 0.977 0.656 0.716
O 2i 0.207 0.946 0.975
O 2i 0.173 0.257 0.788
Li has 5 O at 1.91–2.07 Å; Cr has 4 or 5 O at 1.57–1.99 Å, not counting any longer bonds; Cu has 4 O at 1.86–2.00 Å.

The relaxation of LiCr2CuO7 on the coarser k-mesh, printed by the script:
step   energy/eV  volume/Å³  force/(eV/Å)  pressure/GPa  cycles
   1  -214.57731    259.012        0.4775         -2.44      24
   2  -214.60774    253.858        0.4862        -1.887      14
   3  -214.64022    246.159        0.1953         0.744      15
   4  -214.64835    250.059        0.1728         0.267      15
   5  -214.65982    250.067        0.0358        -0.231      15
   6  -214.66103    249.098         0.029        -0.038      16

VASP's OSZICAR for LiCr2CuO7, on the final 5×5×3 k-mesh:
       N       E                     dE             d eps       ncg     rms          rms(c)
DAV:   1     0.425223069709E+04    0.42522E+04   -0.81793E+04 19024   0.219E+03
DAV:   2     0.653489299330E+03   -0.35987E+04   -0.34517E+04 23328   0.113E+03
DAV:   3    -0.175541803342E+03   -0.82903E+03   -0.76600E+03 31584   0.572E+02
DAV:   4    -0.327673887106E+03   -0.15213E+03   -0.14338E+03 33736   0.315E+02
DAV:   5    -0.346880588595E+03   -0.19207E+02   -0.18544E+02 33968   0.104E+02
DAV:   6    -0.349410121573E+03   -0.25295E+01   -0.24534E+01 33800   0.405E+01    0.774E+01
DAV:   7    -0.218082895893E+03    0.13133E+03   -0.13153E+02 30152   0.168E+02    0.410E+01
DAV:   8    -0.219800440465E+03   -0.17175E+01   -0.70891E+01 33224   0.887E+01    0.645E+01
DAV:   9    -0.217291380974E+03    0.25091E+01   -0.17277E+01 30768   0.457E+01    0.432E+01
DAV:  10    -0.213978552837E+03    0.33128E+01   -0.53320E+00 28288   0.501E+01    0.268E+01
DAV:  11    -0.215441738278E+03   -0.14632E+01   -0.13138E+01 32904   0.364E+01    0.172E+01
DAV:  12    -0.215334395804E+03    0.10734E+00   -0.30951E+00 30336   0.327E+01    0.922E+00
DAV:  13    -0.214734282513E+03    0.60011E+00   -0.63324E-01 33072   0.183E+01    0.505E+00
DAV:  14    -0.214638625121E+03    0.95657E-01   -0.57960E-01 33880   0.128E+01    0.253E+00
DAV:  15    -0.214652036330E+03   -0.13411E-01   -0.22222E-01 33944   0.526E+00    0.143E+00
DAV:  16    -0.214661800722E+03   -0.97644E-02   -0.66262E-02 30336   0.431E+00    0.107E+00
DAV:  17    -0.214659604296E+03    0.21964E-02   -0.27405E-02 32792   0.312E+00    0.526E-01
DAV:  18    -0.214661071099E+03   -0.14668E-02   -0.76795E-03 32808   0.104E+00    0.421E-01
DAV:  19    -0.214661218640E+03   -0.14754E-03   -0.29894E-03 33544   0.748E-01    0.186E-01
DAV:  20    -0.214661298317E+03   -0.79677E-04   -0.11629E-03 32944   0.415E-01    0.123E-01
DAV:  21    -0.214661352080E+03   -0.53762E-04   -0.32435E-04 26248   0.264E-01    0.695E-02
DAV:  22    -0.214661370839E+03   -0.18759E-04   -0.12025E-04 24816   0.175E-01    0.400E-02
DAV:  23    -0.214661375267E+03   -0.44288E-05   -0.34858E-05 13192   0.924E-02
   1 F= -.21466138E+03 E0= -.21466138E+03  d E =-.467967E-14  mag=    -0.0001

Li3Cr4CuO14, as DFT relaxed it:
P-1; a 5.475, b 5.494, c 18.447, α 90.3, β 90.3, γ 95.9
Li 2i 0.642 0.992 0.761
Li 2i 0.136 0.483 0.260
Li 2i 0.263 0.612 0.490
Cr 2i 0.412 0.392 0.103
Cr 2i 0.855 0.828 0.146
Cr 2i 0.927 0.891 0.604
Cr 2i 0.360 0.324 0.646
Cu 2i 0.768 0.128 0.992
O 2i 0.253 0.571 0.057
O 2i 0.675 0.985 0.190
O 2i 0.466 0.155 0.052
O 2i 0.093 0.786 0.194
O 2i 0.296 0.456 0.877
O 2i 0.057 0.030 0.931
O 2i 0.723 0.694 0.822
O 2i 0.779 0.077 0.560
O 2i 0.173 0.472 0.690
O 2i 0.958 0.651 0.556
O 2i 0.600 0.295 0.695
O 2i 0.778 0.970 0.375
O 2i 0.563 0.536 0.429
O 2i 0.214 0.183 0.321
Li has 5 O at 1.97–2.10 Å; Cr has 4 O at 1.60–1.76 Å; Cu has 5 O at 1.91–2.07 Å.

The relaxation of Li3Cr4CuO14 on the coarser k-mesh, printed by the script:
step   energy/eV  volume/Å³  force/(eV/Å)  pressure/GPa  cycles
   1  -421.37157    566.793        0.7385        -2.696      35
   2  -421.35829    555.526        0.8699        -1.878      15
   3  -420.67145    550.408        4.3181         1.657      19
   4  -421.57485    555.805        0.7066        -0.238      17
   5  -421.60888    551.944        0.2092         0.453      15
   6  -421.63471    552.777        0.1896        -0.117      15
   7  -421.63502    552.073        0.1244          0.08      15
   8  -421.63787    553.084        0.0381        -0.279      16
   9  -421.63823    551.606        0.0538        -0.032      18
  10  -421.63895    551.834        0.0088        -0.101      17

VASP's OSZICAR for Li3Cr4CuO14, on the final 4×4×2 k-mesh:
       N       E                     dE             d eps       ncg     rms          rms(c)
DAV:   1     0.851928965779E+04    0.85193E+04   -0.15038E+05 18880   0.209E+03
DAV:   2     0.157025449675E+04   -0.69490E+04   -0.66255E+04 23728   0.116E+03
DAV:   3    -0.202318397906E+03   -0.17726E+04   -0.16318E+04 32024   0.666E+02
DAV:   4    -0.620612758543E+03   -0.41829E+03   -0.39371E+03 33768   0.435E+02
DAV:   5    -0.684213801068E+03   -0.63601E+02   -0.61871E+02 33192   0.199E+02
DAV:   6    -0.693357413445E+03   -0.91436E+01   -0.89169E+01 33312   0.535E+01    0.113E+02
DAV:   7    -0.431996820302E+03    0.26136E+03   -0.17466E+02 30912   0.178E+02    0.843E+01
DAV:   8    -0.442072140599E+03   -0.10075E+02   -0.13993E+02 33328   0.945E+01    0.130E+02
DAV:   9    -0.444203933622E+03   -0.21318E+01   -0.48088E+01 32600   0.413E+01    0.985E+01
DAV:  10    -0.434136754386E+03    0.10067E+02   -0.91812E+00 31216   0.241E+01    0.573E+01
DAV:  11    -0.426611609025E+03    0.75251E+01   -0.28443E+01 32280   0.497E+01    0.350E+01
DAV:  12    -0.422901223652E+03    0.37104E+01   -0.11131E+01 32864   0.255E+01    0.210E+01
DAV:  13    -0.422569914188E+03    0.33131E+00   -0.35094E+00 32176   0.304E+01    0.227E+01
DAV:  14    -0.422548102840E+03    0.21811E-01   -0.21722E+00 32424   0.201E+01    0.158E+01
DAV:  15    -0.422118662658E+03    0.42944E+00   -0.68475E-01 32264   0.135E+01    0.101E+01
DAV:  16    -0.422123462509E+03   -0.47999E-02   -0.24643E-01 32744   0.562E+00    0.701E+00
DAV:  17    -0.421895963019E+03    0.22750E+00   -0.75483E-02 32168   0.556E+00    0.446E+00
DAV:  18    -0.421873176214E+03    0.22787E-01   -0.79418E-02 32960   0.301E+00    0.364E+00
DAV:  19    -0.421827132246E+03    0.46044E-01   -0.21541E-02 33120   0.162E+00    0.239E+00
DAV:  20    -0.421786792482E+03    0.40340E-01   -0.14683E-02 32864   0.157E+00    0.175E+00
DAV:  21    -0.421761290104E+03    0.25502E-01   -0.19761E-02 32920   0.133E+00    0.104E+00
DAV:  22    -0.421735193806E+03    0.26096E-01   -0.64799E-03 32808   0.116E+00    0.666E-01
DAV:  23    -0.421712422404E+03    0.22771E-01   -0.74573E-03 32216   0.127E+00    0.706E-01
DAV:  24    -0.421696093751E+03    0.16329E-01   -0.87330E-03 32112   0.110E+00    0.785E-01
DAV:  25    -0.421692451004E+03    0.36427E-02   -0.56564E-03 30328   0.507E-01    0.738E-01
DAV:  26    -0.421696030339E+03   -0.35793E-02   -0.52797E-04 26896   0.414E-01    0.712E-01
DAV:  27    -0.421687598282E+03    0.84321E-02   -0.19362E-04 20680   0.592E-01    0.703E-01
DAV:  28    -0.421662090209E+03    0.25508E-01   -0.65118E-03 31800   0.210E+00    0.647E-01
DAV:  29    -0.421655104816E+03    0.69854E-02   -0.11506E-02 31416   0.930E-01    0.520E-01
DAV:  30    -0.421649982479E+03    0.51223E-02   -0.28320E-03 29384   0.654E-01    0.467E-01
DAV:  31    -0.421643221220E+03    0.67613E-02   -0.97090E-04 26552   0.972E-01    0.388E-01
DAV:  32    -0.421637360190E+03    0.58610E-02   -0.42360E-03 31664   0.121E+00    0.322E-01
DAV:  33    -0.421636310820E+03    0.10494E-02   -0.70486E-03 30400   0.547E-01    0.256E-01
DAV:  34    -0.421635276434E+03    0.10344E-02   -0.51608E-04 27760   0.356E-01    0.212E-01
DAV:  35    -0.421634656031E+03    0.62040E-03   -0.55046E-04 27088   0.244E-01    0.216E-01
DAV:  36    -0.421632973412E+03    0.16826E-02   -0.81529E-04 29568   0.105E+00    0.103E-01
DAV:  37    -0.421633083580E+03   -0.11017E-03   -0.30439E-03 30240   0.352E-01    0.498E-02
DAV:  38    -0.421633134273E+03   -0.50693E-04   -0.48864E-04 27496   0.163E-01    0.435E-02
DAV:  39    -0.421633125368E+03    0.89054E-05   -0.15466E-05 14296   0.135E-01
   1 F= -.42163313E+03 E0= -.42163313E+03  d E =-.100256E-21  mag=    -0.0023

Li2Cr2CuO8, as DFT relaxed it:
C2/c; a 9.900, b 5.901, c 10.044, α 90.0, β 113.1, γ 90.0
Li 4a 0.000 0.000 0.500
Li 4e 0.000 0.260 0.250
Cr 8f 0.691 0.007 0.564
Cu 4e 0.000 0.745 0.250
O 8f 0.871 0.280 0.377
O 8f 0.121 0.516 0.384
O 8f 0.637 0.774 0.613
O 8f 0.621 0.486 0.370
Li has 6 O at 2.07–2.16 Å; Cr has 4 O at 1.61–1.71 Å; Cu has 6 O at 1.94–2.28 Å.

The relaxation of Li2Cr2CuO8 on the coarser k-mesh, printed by the script:
step   energy/eV  volume/Å³  force/(eV/Å)  pressure/GPa  cycles
   1  -243.40955    276.528        0.3273        -2.701      25
   2  -243.44444    271.027        0.3053        -1.467      14
   3  -243.47438    269.881        0.0368        -0.087      16

VASP's OSZICAR for Li2Cr2CuO8, on the final 5×5×3 k-mesh:
       N       E                     dE             d eps       ncg     rms          rms(c)
DAV:   1     0.464772516541E+04    0.46477E+04   -0.89560E+04 21064   0.217E+03
DAV:   2     0.686839174101E+03   -0.39609E+04   -0.37956E+04 25732   0.112E+03
DAV:   3    -0.208059422199E+03   -0.89490E+03   -0.82329E+03 34664   0.549E+02
DAV:   4    -0.372292484208E+03   -0.16423E+03   -0.15598E+03 37488   0.306E+02
DAV:   5    -0.392085938844E+03   -0.19793E+02   -0.19261E+02 37480   0.101E+02
DAV:   6    -0.394527036631E+03   -0.24411E+01   -0.23835E+01 37400   0.381E+01    0.822E+01
DAV:   7    -0.242870484655E+03    0.15166E+03   -0.10143E+02 33840   0.164E+02    0.426E+01
DAV:   8    -0.245862701681E+03   -0.29922E+01   -0.44425E+01 36520   0.855E+01    0.418E+01
DAV:   9    -0.244452682999E+03    0.14100E+01   -0.63210E+00 33480   0.398E+01    0.367E+01
DAV:  10    -0.250711049940E+03   -0.62584E+01   -0.24659E+00 36968   0.470E+01    0.370E+01
DAV:  11    -0.245627952671E+03    0.50831E+01   -0.18405E+00 31536   0.434E+01    0.228E+01
DAV:  12    -0.243608814674E+03    0.20191E+01   -0.51268E+00 35312   0.602E+01    0.789E+00
DAV:  13    -0.243713039344E+03   -0.10422E+00   -0.11669E+00 36008   0.792E+00    0.866E+00
DAV:  14    -0.243560801680E+03    0.15224E+00   -0.70340E-02 36664   0.498E+00    0.638E+00
DAV:  15    -0.243501668393E+03    0.59133E-01   -0.38926E-01 35968   0.114E+01    0.322E+00
DAV:  16    -0.243478181490E+03    0.23487E-01   -0.56140E-02 36000   0.427E+00    0.126E+00
DAV:  17    -0.243476729073E+03    0.14524E-02   -0.13429E-02 37336   0.146E+00    0.788E-01
DAV:  18    -0.243475051096E+03    0.16780E-02   -0.13586E-02 34344   0.897E-01    0.283E-01
DAV:  19    -0.243474757620E+03    0.29348E-03   -0.12365E-03 35712   0.591E-01    0.872E-02
DAV:  20    -0.243474652974E+03    0.10465E-03   -0.24395E-04 34928   0.216E-01    0.956E-02
DAV:  21    -0.243474610884E+03    0.42090E-04   -0.66312E-05 28056   0.867E-02    0.425E-02
DAV:  22    -0.243474560967E+03    0.49918E-04   -0.24542E-05 15920   0.868E-02    0.325E-02
DAV:  23    -0.243474539199E+03    0.21768E-04   -0.40967E-05 19440   0.524E-02    0.247E-02
DAV:  24    -0.243474522154E+03    0.17045E-04   -0.45642E-06 12160   0.480E-02    0.847E-03
DAV:  25    -0.243474519212E+03    0.29420E-05   -0.30088E-06 12160   0.344E-02
   1 F= -.24347452E+03 E0= -.24347452E+03  d E =-.630445E-17  mag=     2.0002

Li2Cr4CuO14, as DFT relaxed it:
P-1; a 7.617, b 8.179, c 9.797, α 96.1, β 107.0, γ 116.3
Li 2i 0.837 0.075 0.426
Li 1g 0.000 0.500 0.500
Li 1c 0.000 0.500 0.000
Cr 2i 0.526 0.807 0.581
Cr 2i 0.841 0.685 0.231
Cr 2i 0.529 0.808 0.074
Cr 2i 0.835 0.675 0.734
Cu 2i 0.840 0.071 0.922
O 2i 0.668 0.003 0.714
O 2i 0.964 0.877 0.362
O 2i 0.605 0.839 0.447
O 2i 0.580 0.636 0.142
O 2i 0.836 0.514 0.294
O 2i 0.722 0.258 0.474
O 2i 0.950 0.708 0.104
O 2i 0.654 0.996 0.205
O 2i 0.973 0.874 0.872
O 2i 0.620 0.852 0.942
O 2i 0.578 0.638 0.654
O 2i 0.826 0.501 0.794
O 2i 0.722 0.264 0.987
O 2i 0.936 0.695 0.609
Li has 6 O at 2.04–2.34 Å; Cr has 4 O at 1.58–1.76 Å; Cu has 5 O at 1.91–2.25 Å.

The relaxation of Li2Cr4CuO14 on the coarser k-mesh, printed by the script:
step   energy/eV  volume/Å³  force/(eV/Å)  pressure/GPa  cycles
   1   -405.9232    518.526        0.5927        -3.046      30
   2  -405.95978    508.214        0.5825        -2.559      13
   3  -406.02379    499.927        0.1255         0.473      16
   4  -406.03603    505.289        0.1867          0.41      15
   5  -406.04792    504.402        0.0281        -0.175      15
   6  -406.04885    503.197        0.0095        -0.004      17

VASP's OSZICAR for Li2Cr4CuO14, on the final 4×4×3 k-mesh:
       N       E                     dE             d eps       ncg     rms          rms(c)
DAV:   1     0.854361731843E+04    0.85436E+04   -0.14759E+05 24056   0.215E+03
DAV:   2     0.154915921883E+04   -0.69945E+04   -0.66723E+04 29496   0.116E+03
DAV:   3    -0.190449627412E+03   -0.17396E+04   -0.15979E+04 40600   0.655E+02
DAV:   4    -0.600576704697E+03   -0.41013E+03   -0.38047E+03 43072   0.422E+02
DAV:   5    -0.665007897470E+03   -0.64431E+02   -0.62706E+02 42240   0.200E+02
DAV:   6    -0.674039191250E+03   -0.90313E+01   -0.88267E+01 42448   0.536E+01    0.113E+02
DAV:   7    -0.402932948709E+03    0.27111E+03   -0.17644E+02 39344   0.182E+02    0.554E+01
DAV:   8    -0.410335290881E+03   -0.74023E+01   -0.87440E+01 41816   0.887E+01    0.561E+01
DAV:   9    -0.420275320568E+03   -0.99400E+01   -0.16993E+01 42616   0.373E+01    0.640E+01
DAV:  10    -0.419847707536E+03    0.42761E+00   -0.14567E+00 40480   0.130E+01    0.620E+01
DAV:  11    -0.429226131353E+03   -0.93784E+01   -0.44375E+00 41584   0.236E+01    0.569E+01
DAV:  12    -0.408079901721E+03    0.21146E+02   -0.84344E+00 37088   0.820E+01    0.254E+01
DAV:  13    -0.406979839699E+03    0.11001E+01   -0.42649E+00 42096   0.158E+01    0.212E+01
DAV:  14    -0.407091767797E+03   -0.11193E+00   -0.57331E-01 39520   0.659E+00    0.161E+01
DAV:  15    -0.406571644825E+03    0.52012E+00   -0.19798E-01 40576   0.916E+00    0.138E+01
DAV:  16    -0.406299538148E+03    0.27211E+00   -0.20529E-01 41808   0.589E+00    0.116E+01
DAV:  17    -0.406120693863E+03    0.17884E+00   -0.14319E-01 41544   0.609E+00    0.771E+00
DAV:  18    -0.406076014194E+03    0.44680E-01   -0.78201E-02 42360   0.222E+00    0.468E+00
DAV:  19    -0.406063720060E+03    0.12294E-01   -0.22357E-02 42992   0.987E-01    0.310E+00
DAV:  20    -0.406056983766E+03    0.67363E-02   -0.54088E-03 42640   0.580E-01    0.220E+00
DAV:  21    -0.406051118055E+03    0.58657E-02   -0.48181E-03 41600   0.707E-01    0.134E+00
DAV:  22    -0.406048622004E+03    0.24961E-02   -0.45719E-03 41760   0.648E-01    0.530E-01
DAV:  23    -0.406048463449E+03    0.15856E-03   -0.10161E-03 41584   0.262E-01    0.138E-01
DAV:  24    -0.406048530217E+03   -0.66768E-04   -0.14479E-04 32328   0.124E-01    0.103E-01
DAV:  25    -0.406048569303E+03   -0.39085E-04   -0.53257E-05 22256   0.653E-02    0.369E-02
DAV:  26    -0.406048605751E+03   -0.36448E-04   -0.12591E-05 13312   0.597E-02    0.268E-02
DAV:  27    -0.406048612337E+03   -0.65858E-05   -0.93087E-06 13264   0.629E-02
   1 F= -.40604861E+03 E0= -.40604861E+03  d E =-.307990E-55  mag=     2.0004

NaLi4Cr4CuO15, as DFT relaxed it:
P1; a 8.441, b 8.709, c 9.690, α 110.2, β 109.9, γ 101.0
Na 0.051 0.924 0.759
Na 0.571 0.459 0.792
Li 0.780 0.901 0.984
Li 0.045 0.916 0.265
Li 0.359 0.976 0.563
Li 0.312 0.702 0.761
Li 0.274 0.390 0.980
Li 0.594 0.452 0.272
Li 0.859 0.471 0.554
Li 0.771 0.193 0.709
Cr 0.520 0.131 0.915
Cr 0.037 0.581 0.354
Cr 0.161 0.210 0.193
Cr 0.616 0.742 0.613
Cr 0.011 0.618 0.919
Cr 0.478 0.156 0.342
Cr 0.596 0.783 0.175
Cr 0.105 0.228 0.617
Cu 0.319 0.686 0.268
Cu 0.820 0.184 0.267
O 0.770 0.908 0.782
O 0.485 0.610 0.192
O 0.449 0.268 0.017
O 0.140 0.553 0.045
O 0.150 0.757 0.342
O 0.120 0.425 0.296
O 0.119 0.200 0.016
O 0.807 0.851 0.289
O 0.827 0.513 0.239
O 0.496 0.819 0.491
O 0.484 0.628 0.659
O 0.183 0.093 0.521
O 0.350 0.954 0.765
O 0.133 0.731 0.864
O 0.069 0.637 0.542
O 0.272 0.397 0.778
O 0.974 0.089 0.197
O 0.910 0.730 0.006
O 0.656 0.074 0.040
O 0.665 0.277 0.337
O 0.515 0.941 0.234
O 0.562 0.728 0.986
O 0.392 0.333 0.338
O 0.246 0.032 0.199
O 0.987 0.299 0.494
O 0.976 0.132 0.679
O 0.718 0.630 0.526
O 0.855 0.446 0.752
O 0.624 0.220 0.831
O 0.527 0.161 0.519
Na has 5 or 6 O at 2.32–2.71 Å; Li has 4 to 6 O at 1.95–2.37 Å; Cr has 4 or 5 O at 1.59–1.95 Å, not counting any longer bonds; Cu has 4 O at 1.86–1.92 Å.

The relaxation of NaLi4Cr4CuO15 on the coarser k-mesh, printed by the script:
step   energy/eV  volume/Å³  force/(eV/Å)  pressure/GPa  cycles
   1  -462.95406    599.686        0.4095        -2.196      24
   2  -462.98279    587.761        0.4054        -1.237      13
   3  -463.04374    587.644        0.3676        -0.559      17
   4  -463.02918    590.254        0.2974         0.589      15
   5  -463.06875    589.796        0.0925         0.047      16
   6  -463.06922    589.113        0.0553         0.002      16
   7  -463.07203    588.929        0.0229        -0.013      13

VASP's OSZICAR for NaLi4Cr4CuO15, on the final 3×3×3 k-mesh:
       N       E                     dE             d eps       ncg     rms          rms(c)
DAV:   1     0.908207473421E+04    0.90821E+04   -0.16596E+05 14520   0.207E+03
DAV:   2     0.144843354827E+04   -0.76336E+04   -0.72882E+04 18285   0.109E+03
DAV:   3    -0.350012122393E+03   -0.17984E+04   -0.16477E+04 24150   0.548E+02
DAV:   4    -0.703746179626E+03   -0.35373E+03   -0.33841E+03 26700   0.334E+02
DAV:   5    -0.744226352908E+03   -0.40480E+02   -0.39507E+02 26685   0.102E+02
DAV:   6    -0.748837645470E+03   -0.46113E+01   -0.45157E+01 26595   0.352E+01    0.114E+02
DAV:   7    -0.465299139869E+03    0.28354E+03   -0.19271E+02 24135   0.161E+02    0.560E+01
DAV:   8    -0.469041327942E+03   -0.37422E+01   -0.15165E+02 26490   0.800E+01    0.791E+01
DAV:   9    -0.466190168390E+03    0.28512E+01   -0.24002E+01 23805   0.373E+01    0.545E+01
DAV:  10    -0.462019276620E+03    0.41709E+01   -0.60176E+00 22485   0.333E+01    0.364E+01
DAV:  11    -0.464702748800E+03   -0.26835E+01   -0.14952E+01 21390   0.442E+01    0.190E+01
DAV:  12    -0.463641965780E+03    0.10608E+01   -0.51264E+00 26115   0.186E+01    0.938E+00
DAV:  13    -0.463062995104E+03    0.57897E+00   -0.13752E+00 25965   0.130E+01    0.432E+00
DAV:  14    -0.463066409845E+03   -0.34147E-02   -0.59734E-01 26430   0.690E+00    0.341E+00
DAV:  15    -0.463081159603E+03   -0.14750E-01   -0.17188E-01 25680   0.525E+00    0.227E+00
DAV:  16    -0.463074930452E+03    0.62292E-02   -0.81608E-02 24015   0.425E+00    0.116E+00
DAV:  17    -0.463070802044E+03    0.41284E-02   -0.23534E-02 25590   0.200E+00    0.782E-01
DAV:  18    -0.463071624605E+03   -0.82256E-03   -0.85012E-03 26340   0.824E-01    0.367E-01
DAV:  19    -0.463071779662E+03   -0.15506E-03   -0.44526E-03 26325   0.492E-01    0.230E-01
DAV:  20    -0.463071773878E+03    0.57845E-05   -0.74254E-04 24540   0.287E-01    0.174E-01
DAV:  21    -0.463071686174E+03    0.87704E-04   -0.40446E-04 23250   0.170E-01    0.894E-02
DAV:  22    -0.463071690187E+03   -0.40130E-05   -0.13630E-04 18900   0.896E-02
   1 F= -.46307169E+03 E0= -.46307169E+03  d E =-.168455E-43  mag=    -0.0006
